# A swap for F3-1: Ti2Si3Se9O

Its self-consistent runs, the preliminary ones and those for corrections included. Energies and band edges depend on the cutoff and k-points, and different programs and functionals share no zero. A gap that is reported also takes in k-points off these meshes
| Program | Functional | Cutoff (eV) | Cell | Å³/atom | k-points | Energy (eV) | Band edges on its mesh (eV) | Pressure (GPa) | Largest force (eV/Å) |
| --- | --- | --- | --- | --- | --- | --- | --- | --- | --- |
| Our DFT code | r2scan+rvv10 | 500 | Ti2Si3O1Se9 | 24.146 | 14 | −56795.03688 | 6.6567 7.0389 | −0.104 | 0.0356 |
| Our DFT code | r2scan+rvv10 | 500 | Ti2Si3O1Se9 | 24.081 | 20 | −56795.03724 | 6.7190 7.0561 | 0.001 | 0.0014 |
| Our DFT code | r2scan+rvv10 | 500 | Ti2Si3O1Se9 | 24.081 | 54 | −56795.03883 | 6.7189 7.0479 | −0.001 | 0.0028 |
| Our DFT code | r2scan+rvv10 | 500 | Ti2Si3O1Se9 | 24.081 | 43 | −56795.03866 | 6.7158 7.0564 | −0.001 | 0.0023 |
| Our DFT code | r2scan+rvv10 | 500 | Ti10Si15O5Se45 | 24.081 | 5 | −283973.55071 | 6.7163 6.8696 | 0.208 | 0.0049 |
| Our DFT code | r2scan+rvv10 (spin) | 500 | Ti10Si15O5Se45 | 24.081 | 5 | −283973.55071 | 6.7163 6.8696 | 0.208 | 0.0049 |
| Our DFT code | r2scan+rvv10 | 500 | Ti10Si15O5Se45 | 24.081 | 4 | −283973.39096 | 6.7315 7.0612 | 0.122 | 0.0209 |
| Our DFT code | r2scan+rvv10 (spin) | 500 | Ti10Si15O5Se45 | 24.081 | 4 | −283973.39096 | 6.7315 7.0612 | 0.122 | 0.0209 |
| Our DFT code | r2scan+rvv10 | 500 | Ti10Si15O5Se45 | 24.081 | 5 | −283973.44123 | 6.6657 7.1195 | 0.281 | 0.0068 |
| Our DFT code | r2scan+rvv10 (spin) | 500 | Ti10Si15O5Se45 | 24.081 | 5 | −283973.44123 | 6.6657 7.1195 | 0.281 | 0.0068 |
| Our DFT code | r2scan+rvv10 | 500 | Ti2Si3O1Se9 | 24.081 | 48 | −56795.03880 | 6.7145 7.0479 | −0.001 | 0.0027 |
| Our DFT code | r2scan+rvv10 | 500 | Ti2Si3O1Se9 | 24.081 | 28 | −56795.03813 | 6.7189 7.0476 |  |  |
| Our DFT code | r2scan+rvv10 | 500 | Ti2Si3O1Se9 | 24.081 | 14 | −56795.03783 | 6.7115 7.0556 | −0.000 | 0.0017 |
| Our DFT code | r2scan+rvv10 | 500 | Ti10Si15O5Se45 | 24.081 | 16 | −283973.55514 | 6.7200 6.8707 | 0.207 | 0.0053 |
| Our DFT code | r2scan+rvv10 | 500 | Ti10Si15O5Se45 | 24.081 | 16 | −283973.44525 | 6.6688 7.1152 | 0.280 | 0.0073 |
| Our DFT code | r2scan+rvv10 | 500 | Ti10Si15O5Se45 | 24.081 | 5 | −283975.18907 | 6.7121 7.0553 | −0.000 | 0.0093 |

Further known sources of error: forms, sites, paths or phases that the search missed.
